# A search for the whole electrode reaction for S1: CsNa5O3

Its self-consistent runs, the preliminary ones and those for corrections included. Energies and band edges depend on the cutoff and k-points, and different programs and functionals share no zero
| Program | Functional | Cutoff (eV) | Cell | Å³/atom | k-points | Energy (eV) | Pressure (GPa) | Largest force (eV/Å) |
| --- | --- | --- | --- | --- | --- | --- | --- | --- |
| VASP | r2scan+rvv10 (spin) | 500 | Cs2O1 | 33.024 | 8 | −61.83987 |  | 0.0412 |
| VASP | r2scan+rvv10 | 600 | Cs2O1 | 32.076 | 8 | −61.83168 | 0.018 | 0.0028 |
| VASP | r2scan+rvv10 | 600 | Cs2O1 | 32.076 | 28 | −61.84299 | −0.006 | 0.0063 |
| VASP | r2scan+rvv10 (spin) | 500 | Na2O1 | 13.767 | 10 | −16.54426 |  | 0.0000 |
| VASP | r2scan+rvv10 | 600 | Na2O1 | 13.576 | 8 | −16.54384 | −0.017 | 0.0000 |
| VASP | r2scan+rvv10 | 600 | Na2O1 | 13.576 | 29 | −16.54560 | 0.182 | 0.0000 |
| VASP | r2scan+rvv10 (spin) | 500 | Na2Cs6 | 90.679 | 4 | −163.98335 |  | 0.0067 |
| VASP | r2scan+rvv10 | 600 | Na2Cs6 | 87.177 | 6 | −163.98756 | 0.001 | 0.0008 |
| VASP | r2scan+rvv10 | 600 | Na2Cs6 | 87.177 | 12 | −163.95962 | 0.009 | 0.0019 |
| VASP | r2scan+rvv10 (spin) | 500 | Li2O1 | 7.961 | 16 | −19.90133 |  | 0.0000 |
| VASP | r2scan+rvv10 | 600 | Li2O1 | 7.968 | 10 | −19.90801 | 0.002 | 0.0000 |
| VASP | r2scan+rvv10 | 600 | Li2O1 | 7.968 | 35 | −19.90823 | 0.003 | 0.0000 |
| VASP | r2scan+rvv10 (spin) | 500 | Na14Cs12 | 65.944 | 3 | −360.16612 |  | 0.0721 |
| VASP | r2scan+rvv10 (spin) | 600 | Na14Cs12 | 66.887 | 3 | −360.19069 | −0.004 | 0.0061 |
| VASP | r2scan+rvv10 | 500 | Na14Cs12 | 66.887 | 8 | −360.36927 |  | 0.0161 |
| VASP | r2scan+rvv10 (spin) | 500 | Na14Cs12 | 66.887 | 8 | −360.38962 |  | 0.0158 |
| VASP | r2scan+rvv10 (spin) | 600 | Na14Cs12 | 66.887 | 10 | −360.38911 | −0.023 | 0.0236 |
| VASP | r2scan+rvv10 (spin) | 600 | Na14Cs12 | 66.887 | 10 | −360.38945 | −0.024 | 0.0236 |
| VASP | r2scan+rvv10 (spin) | 500 | Li16O8 | 7.962 | 12 | −159.20865 |  | 0.0279 |
| VASP | r2scan+rvv10 | 600 | Li16O8 | 7.965 | 8 | −159.26018 | −0.021 | 0.0316 |
| VASP | r2scan+rvv10 | 600 | Li16O8 | 7.965 | 27 | −159.26097 | −0.023 | 0.0314 |
| VASP | r2scan+rvv10 (spin) | 500 | Cs12Na9 | 78.886 | 2 | −343.85036 |  | 0.0406 |
| VASP | r2scan+rvv10 (spin) | 500 | Cs1 | 122.477 | 7 | −26.31338 |  | 0.0000 |
| VASP | r2scan+rvv10 | 600 | Cs1 | 118.096 | 16 | −26.23543 | −0.000 | 0.0000 |
| VASP | r2scan+rvv10 | 600 | Cs1 | 118.096 | 47 | −26.24670 | −0.007 | 0.0000 |
| VASP | r2scan+rvv10 (spin) | 500 | Na4 | 37.219 | 10 | −13.22443 |  | 0.0000 |
| VASP | r2scan+rvv10 | 600 | Na4 | 37.002 | 14 | −13.13524 | −0.003 | 0.0000 |
| VASP | r2scan+rvv10 | 600 | Na4 | 37.002 | 72 | −13.11468 | 0.024 | 0.0000 |
